# Phonons of As in DFT: Ta5Sb4As5Se8N18

Calculated with VASP (r²SCAN+rVV10) and phonopy.

## The displacements

| Run | Atom | Displacement (Å) | Energy above the undisplaced cell (meV) | Restoring force over displacement (eV/Å²) | Electronic steps |
| --- | --- | --- | --- | --- | --- |
| 1 | As 1 | −0.0075 0.0172 −0.0070 | 1.58 | 7.410 | 14 |
| 2 | As 1 | 0.0075 −0.0172 0.0070 | 1.42 | 7.619 | 14 |

## The run that the report quotes

```
DAV:   8    -0.543613833832E+03   -0.72514E-04   -0.14918E-03 10600   0.660E-01    0.954E-03
DAV:   9    -0.543613910171E+03   -0.76338E-04   -0.78807E-04 10152   0.188E-01    0.915E-03
DAV:  10    -0.543613918430E+03   -0.82591E-05   -0.13121E-04  8336   0.159E-01    0.521E-03
DAV:  11    -0.543613924799E+03   -0.63693E-05   -0.27122E-05 12848   0.138E-01    0.228E-03
DAV:  12    -0.543613934738E+03   -0.99391E-05   -0.90645E-05  9072   0.921E-02    0.334E-03
DAV:  13    -0.543613937259E+03   -0.25209E-05   -0.30485E-05  7720   0.311E-02    0.232E-03
DAV:  14    -0.543613937746E+03   -0.48743E-06   -0.67468E-06  7672   0.186E-02
   1 F= -.54361394E+03 E0= -.54359234E+03  d E =-.432029E-01
```

```
  FREE ENERGIE OF THE ION-ELECTRON SYSTEM (eV)
  ---------------------------------------------------
  free  energy   TOTEN  =      -543.61393775 eV

  energy  without entropy=     -543.57073483  energy(sigma->0) =     -543.59233629
 POSITION                                       TOTAL-FORCE (eV/Angst)
 -----------------------------------------------------------------------------------
      1.87817     14.16988      1.11771         0.054796     -0.129600      0.048334
     -1.88563     14.15267      1.12466        -0.002752     -0.004177      0.009906
     -5.65688     14.15267      1.12466        -0.002301      0.000690      0.000962
     -5.65688      5.44333      4.64246        -0.000440     -0.002012     -0.000098
     -0.00000      4.35467      1.12466        -0.005780      0.004311     -0.003594
     -3.77125      4.35467      1.12466         0.001120      0.002088      0.001457
     -5.65688     11.97533      4.64246        -0.003729      0.013499      0.001099
      0.00000     10.88667      1.12466         0.002611      0.007518     -0.000634
     -3.77125     10.88667      1.12466        -0.000971      0.007112      0.005217
     -7.54250     10.88667      1.12466        -0.001987      0.005884      0.001817
    -11.31376     10.88667      1.12466         0.005152      0.008471     -0.000946
     -1.88563      1.08867      1.12466        -0.007065      0.011774      0.003066
     -3.77125      8.70933      4.64246         0.000928      0.003177      0.003362
      1.88563      7.62067      1.12466        -0.006336      0.006339     -0.000834
     -1.88563      7.62067      1.12466        -0.000024     -0.001806      0.000822
     -5.65688      7.62067      1.12466        -0.002641      0.001062      0.001317
     -9.42813      7.62067      1.12466        -0.005938     -0.004771      0.009535
     -7.54250      4.35467      1.12466        -0.000873      0.002898     -0.000745
     -0.00000      8.70933      4.64246         0.002741      0.003455     -0.000655
     -3.77125      8.70933     -1.12466        -0.007057      0.036469      0.011805
     -7.54250      8.70933     -1.12466        -0.000416     -0.001053     -0.001111
     -5.65688     16.33000      2.39314         0.001077     -0.002871     -0.000886
      3.77125      6.53200      2.39314         0.001597     -0.003206     -0.000214
      0.00000      6.53200      2.39314         0.000011      0.000796     -0.003714
     -3.77125      6.53200      2.39314         0.000312     -0.002067     -0.000284
     -1.88563      5.44333     -1.12466        -0.042112      0.035468     -0.047397
     -0.00000     13.06400      2.39314         0.007792      0.026572     -0.024702
     -3.77125     13.06400      2.39314        -0.000137     -0.002395     -0.003415
     -7.54250     13.06400      2.39314         0.001221     -0.002172     -0.003303
     -1.88563     11.97533     -1.12466         0.004262     -0.004045      0.001093
     -1.88563      3.26600      2.39314        -0.000918     -0.002874     -0.001059
     -9.42813      3.26600      2.39314         0.001289     -0.002332     -0.000760
      1.88563      9.79800      2.39314         0.001304     -0.003050     -0.002085
     -1.88563      9.79800      2.39314         0.000136     -0.001260      0.001064
     -5.65688      9.79800      2.39314         0.002450     -0.000880     -0.000049
     -9.42813      9.79800      2.39314         0.001350     -0.003277      0.000982
     -7.54250      6.53200      2.39314         0.001482     -0.000576     -0.004272
     -5.65688      3.26600      2.39314        -0.000151     -0.003160     -0.001082
 -----------------------------------------------------------------------------------
    total drift:                                0.000966     -0.000351     -0.001582
```

## Frequencies at the wave vectors that the supercell holds, in THz

(0.105, −0.263, −0.316): 1.78 2.36 2.98 6.16 6.43 7.25

(−0.421, 0.053, 0.263): 2.54 2.86 4.12 5.93 6.30 7.18

(0.474, 0.316, −0.421): 2.71 3.28 3.40 5.47 6.10 6.39

Further known sources of error: the electrons' incomplete convergence; the form of the fit or interpolation.
